# A comparison of methods: K2NaCa6Ta6Tl2CuO24 (part 2 of 2)

The nominal charges in K2NaCa6Ta6Tl2CuO24 are K +1, Na +1, Ca +2, Ta +5, Tl +1, Cu +1 and O -2.

VASP's OUTCAR for polymorph S98, relaxed in r2SCAN+rVV10
  FREE ENERGIE OF THE ION-ELECTRON SYSTEM (eV)
  ---------------------------------------------------
  free  energy   TOTEN  =      -769.95769480 eV
  energy  without entropy=     -769.95769480  energy(sigma->0) =     -769.95769480
  in kB      -2.56165    -1.68713    -2.00409    -0.06463     0.01844     0.00415
  external pressure =       -2.08 kB  Pullay stress =        0.00 kB
 VOLUME and BASIS-vectors are now :
 -----------------------------------------------------------------------------
  energy-cutoff  :      600.00
  volume of cell :      564.11
      direct lattice vectors                 reciprocal lattice vectors
     6.717415741  0.004434915 -0.005791500     0.148867773  0.000173955  0.001294011
    -0.011441889  9.800759066 -0.001210151    -0.000017519  0.102040032  0.057818059
    -0.068811679 -4.855429274  8.569069230     0.000100611  0.000014528  0.116707829
  length of vectors
     6.717419702  9.800765819  9.849308400     0.148873499  0.117282123  0.116707873

VASP's OUTCAR for Tl2O, relaxed in r2SCAN+D3(BJ)
  FREE ENERGIE OF THE ION-ELECTRON SYSTEM (eV)
  ---------------------------------------------------
  free  energy   TOTEN  =      -229.07627926 eV
  energy  without entropy=     -229.07627926  energy(sigma->0) =     -229.07627926
 Edisp (eV)   -0.69538
  in kB      -0.93600    -0.93600    -0.60498     0.00000     0.00000     0.00000
  external pressure =       -0.83 kB  Pullay stress =        0.00 kB
 VOLUME and BASIS-vectors are now :
 -----------------------------------------------------------------------------
  energy-cutoff  :      600.00
  volume of cell :      137.73
      direct lattice vectors                 reciprocal lattice vectors
    -3.521641953  0.000000000  0.000000000    -0.283958453 -0.163943489  0.051988579
     1.760820976 -3.049831394  0.000000000    -0.000000000 -0.327886978  0.025994290
     1.760820976  1.016610465 12.823329147     0.000000000  0.000000000  0.077982869
  length of vectors
     3.521641953  3.521641953 12.983518697     0.331982956  0.328915755  0.077982869

VASP's OUTCAR for Tl2O, relaxed in r2SCAN+D4
  FREE ENERGIE OF THE ION-ELECTRON SYSTEM (eV)
  ---------------------------------------------------
  free  energy   TOTEN  =      -228.94390034 eV
  energy  without entropy=     -228.94390034  energy(sigma->0) =     -228.94390034
  Edisp (eV):   -0.55694
  in kB      -1.04500    -1.04500    -0.58241     0.00000    -0.00000     0.00000
  external pressure =       -0.89 kB  Pullay stress =        0.00 kB
 VOLUME and BASIS-vectors are now :
 -----------------------------------------------------------------------------
  energy-cutoff  :      600.00
  volume of cell :      139.05
      direct lattice vectors                 reciprocal lattice vectors
    -3.529831914  0.000000000  0.000000000    -0.283299609 -0.163563105  0.051735602
     1.764915957 -3.056924109  0.000000000    -0.000000000 -0.327126211  0.025867801
     1.764915957  1.018974703 12.886032969     0.000000000  0.000000000  0.077603402
  length of vectors
     3.529831914  3.529831914 13.046190381     0.331191984  0.328147377  0.077603402

VASP's OUTCAR for Tl2O, relaxed in r2SCAN+rVV10
  FREE ENERGIE OF THE ION-ELECTRON SYSTEM (eV)
  ---------------------------------------------------
  free  energy   TOTEN  =      -226.04532661 eV
  energy  without entropy=     -226.04532661  energy(sigma->0) =     -226.04532661
  in kB      -0.81754    -0.81754    -0.76296     0.00000     0.00000    -0.00000
  external pressure =       -0.80 kB  Pullay stress =        0.00 kB
 VOLUME and BASIS-vectors are now :
 -----------------------------------------------------------------------------
  energy-cutoff  :      600.00
  volume of cell :      136.24
      direct lattice vectors                 reciprocal lattice vectors
    -3.510356902  0.000000000  0.000000000    -0.284871319 -0.164470533  0.052220813
     1.755178451 -3.040058253  0.000000000    -0.000000000 -0.328941065  0.026110406
     1.755178451  1.013352751 12.766301950     0.000000000  0.000000000  0.078331219
  length of vectors
     3.510356902  3.510356902 12.926175021     0.333060411  0.329975723  0.078331219

VASP's OUTCAR for KTaO3, relaxed in r2SCAN+D3(BJ)
  FREE ENERGIE OF THE ION-ELECTRON SYSTEM (eV)
  ---------------------------------------------------
  free  energy   TOTEN  =       -92.85027229 eV
  energy  without entropy=      -92.85027229  energy(sigma->0) =      -92.85027229
 Edisp (eV)   -0.56676
  in kB      -2.21904    -2.21904    -2.21904     0.00000     0.00000    -0.00000
  external pressure =       -2.22 kB  Pullay stress =        0.00 kB
 VOLUME and BASIS-vectors are now :
 -----------------------------------------------------------------------------
  energy-cutoff  :      600.00
  volume of cell :       63.11
      direct lattice vectors                 reciprocal lattice vectors
     3.981464378  0.000000000  0.000000000     0.251163870  0.000000000  0.000000000
     0.000000000  3.981464378  0.000000000     0.000000000  0.251163870  0.000000000
     0.000000000  0.000000000  3.981464378     0.000000000  0.000000000  0.251163870
  length of vectors
     3.981464378  3.981464378  3.981464378     0.251163870  0.251163870  0.251163870

VASP's OUTCAR for KTaO3, relaxed in r2SCAN+D4
  FREE ENERGIE OF THE ION-ELECTRON SYSTEM (eV)
  ---------------------------------------------------
  free  energy   TOTEN  =       -92.58687120 eV
  energy  without entropy=      -92.58687120  energy(sigma->0) =      -92.58687120
  Edisp (eV):   -0.30203
  in kB      -2.25067    -2.25067    -2.25067     0.00000    -0.00000     0.00000
  external pressure =       -2.25 kB  Pullay stress =        0.00 kB
 VOLUME and BASIS-vectors are now :
 -----------------------------------------------------------------------------
  energy-cutoff  :      600.00
  volume of cell :       63.32
      direct lattice vectors                 reciprocal lattice vectors
     3.985752090  0.000000000  0.000000000     0.250893678  0.000000000  0.000000000
     0.000000000  3.985752090  0.000000000     0.000000000  0.250893678  0.000000000
     0.000000000  0.000000000  3.985752090     0.000000000  0.000000000  0.250893678
  length of vectors
     3.985752090  3.985752090  3.985752090     0.250893678  0.250893678  0.250893678

VASP's OUTCAR for KTaO3, relaxed in r2SCAN+rVV10
  FREE ENERGIE OF THE ION-ELECTRON SYSTEM (eV)
  ---------------------------------------------------
  free  energy   TOTEN  =       -91.11697226 eV
  energy  without entropy=      -91.11697226  energy(sigma->0) =      -91.11697226
  in kB      -2.22887    -2.22887    -2.15326     0.00000     0.00000     0.00000
  external pressure =       -2.20 kB  Pullay stress =        0.00 kB
 VOLUME and BASIS-vectors are now :
 -----------------------------------------------------------------------------
  energy-cutoff  :      600.00
  volume of cell :       63.14
      direct lattice vectors                 reciprocal lattice vectors
     2.815778976  1.625690750  2.298991315     0.177570755  0.102520523  0.144991123
    -2.815778976  1.625690750  2.298991315    -0.177570755  0.102520523  0.144991123
     0.000000000 -3.251381500  2.298991315     0.000000000 -0.205041047  0.144991123
  length of vectors
     3.982065133  3.982065133  3.982065133     0.251125978  0.251125978  0.251125978

VASP's OUTCAR for NaTaO3, relaxed in r2SCAN+D3(BJ)
  FREE ENERGIE OF THE ION-ELECTRON SYSTEM (eV)
  ---------------------------------------------------
  free  energy   TOTEN  =      -351.15852501 eV
  energy  without entropy=     -351.15852501  energy(sigma->0) =     -351.15852501
 Edisp (eV)   -2.16100
  in kB      -2.63705    -2.37754    -2.39767     0.00000     0.00000     0.00000
  external pressure =       -2.47 kB  Pullay stress =        0.00 kB
 VOLUME and BASIS-vectors are now :
 -----------------------------------------------------------------------------
  energy-cutoff  :      600.00
  volume of cell :      231.08
      direct lattice vectors                 reciprocal lattice vectors
     0.000000000  5.425437648  0.000000000     0.000000000  0.184316928  0.000000000
     0.000000000  0.000000000  5.504659925     0.000000000  0.000000000  0.181664265
     7.737544902  0.000000000  0.000000000     0.129239961  0.000000000  0.000000000
  length of vectors
     5.425437648  5.504659925  7.737544902     0.184316928  0.181664265  0.129239961

VASP's OUTCAR for NaTaO3, relaxed in r2SCAN+D4
  FREE ENERGIE OF THE ION-ELECTRON SYSTEM (eV)
  ---------------------------------------------------
  free  energy   TOTEN  =      -350.12747845 eV
  energy  without entropy=     -350.12747845  energy(sigma->0) =     -350.12747845
  Edisp (eV):   -1.12134
  in kB      -2.48254    -2.25221    -2.14147     0.00000     0.00000     0.00000
  external pressure =       -2.29 kB  Pullay stress =        0.00 kB
 VOLUME and BASIS-vectors are now :
 -----------------------------------------------------------------------------
  energy-cutoff  :      600.00
  volume of cell :      232.36
      direct lattice vectors                 reciprocal lattice vectors
     0.000000000  5.438112848  0.000000000     0.000000000  0.183887320  0.000000000
     0.000000000  0.000000000  5.512626971     0.000000000  0.000000000  0.181401717
     7.751067650  0.000000000  0.000000000     0.129014485  0.000000000  0.000000000
  length of vectors
     5.438112848  5.512626971  7.751067650     0.183887320  0.181401717  0.129014485

VASP's OUTCAR for NaTaO3, relaxed in r2SCAN+rVV10
  FREE ENERGIE OF THE ION-ELECTRON SYSTEM (eV)
  ---------------------------------------------------
  free  energy   TOTEN  =      -344.13576495 eV
  energy  without entropy=     -344.13576495  energy(sigma->0) =     -344.13576495
  in kB      -2.70237    -1.34807    -1.55515     0.00000     0.00000     0.00000
  external pressure =       -1.87 kB  Pullay stress =        0.00 kB
 VOLUME and BASIS-vectors are now :
 -----------------------------------------------------------------------------
  energy-cutoff  :      600.00
  volume of cell :      231.20
      direct lattice vectors                 reciprocal lattice vectors
     0.000000000  5.425207554  0.000000000     0.000000000  0.184324745  0.000000000
     0.000000000  0.000000000  5.507155364     0.000000000  0.000000000  0.181581948
     7.738386694  0.000000000  0.000000000     0.129225902  0.000000000  0.000000000
  length of vectors
     5.425207554  5.507155364  7.738386694     0.184324745  0.181581948  0.129225902

VASP's OUTCAR for Ca4Ta2O9, relaxed in r2SCAN+D3(BJ)
  FREE ENERGIE OF THE ION-ELECTRON SYSTEM (eV)
  ---------------------------------------------------
  free  energy   TOTEN  =     -1025.01602142 eV
  energy  without entropy=    -1025.01602142  energy(sigma->0) =    -1025.01602142
 Edisp (eV)   -7.03913
  in kB      -2.01584    -2.01896    -1.98579     0.00000     0.00000    -0.01097
  external pressure =       -2.01 kB  Pullay stress =        0.00 kB
 VOLUME and BASIS-vectors are now :
 -----------------------------------------------------------------------------
  energy-cutoff  :      600.00
  volume of cell :      755.77
      direct lattice vectors                 reciprocal lattice vectors
     0.000000000 -5.497584000  0.000000000     0.000000000 -0.181898085  0.000000000
    -9.769447757 -0.000000000  0.000325752    -0.102359865  0.000000000  0.001990101
    -0.273584946 -0.000000000-14.071704911    -0.000002370 -0.000000000 -0.071064548
  length of vectors
     5.497584000  9.769447762 14.074364207     0.181898085  0.102379209  0.071064548

VASP's OUTCAR for Ca4Ta2O9, relaxed in r2SCAN+D4
  FREE ENERGIE OF THE ION-ELECTRON SYSTEM (eV)
  ---------------------------------------------------
  free  energy   TOTEN  =     -1022.04184522 eV
  energy  without entropy=    -1022.04184522  energy(sigma->0) =    -1022.04184522
  Edisp (eV):   -4.03995
  in kB      -1.96812    -2.01708    -1.83757     0.00000     0.00000    -0.01823
  external pressure =       -1.94 kB  Pullay stress =        0.00 kB
 VOLUME and BASIS-vectors are now :
 -----------------------------------------------------------------------------
  energy-cutoff  :      600.00
  volume of cell :      758.94
      direct lattice vectors                 reciprocal lattice vectors
     0.000000000 -5.505823348  0.000000000     0.000000000 -0.181625878  0.000000000
    -9.783390599  0.000000000  0.003048787    -0.102213442  0.000000000  0.001959145
    -0.270052902  0.000000000-14.089330141    -0.000022118  0.000000000 -0.070975271
  length of vectors
     5.505823348  9.783391074 14.091917982     0.181625878  0.102232216  0.070975275

VASP's OUTCAR for Ca4Ta2O9, relaxed in r2SCAN+rVV10
  FREE ENERGIE OF THE ION-ELECTRON SYSTEM (eV)
  ---------------------------------------------------
  free  energy   TOTEN  =     -1004.37788798 eV
  energy  without entropy=    -1004.37788798  energy(sigma->0) =    -1004.37788798
  in kB      -1.96697    -2.05514    -2.35111     0.00000     0.00000     0.04448
  external pressure =       -2.12 kB  Pullay stress =        0.00 kB
 VOLUME and BASIS-vectors are now :
 -----------------------------------------------------------------------------
  energy-cutoff  :      600.00
  volume of cell :      756.79
      direct lattice vectors                 reciprocal lattice vectors
    -0.000000000 -5.500261884  0.000000000     0.000000000 -0.181809525  0.000000000
    -9.772493207  0.000000000 -0.002089071    -0.102328453  0.000000000  0.001970529
    -0.271129983  0.000000000-14.079627288     0.000015183 -0.000000000 -0.071024900
  length of vectors
     5.500261884  9.772493430 14.082237608     0.181809525  0.102347425  0.071024901

VASP's OUTCAR for Cu2O, relaxed in r2SCAN+D3(BJ)
  FREE ENERGIE OF THE ION-ELECTRON SYSTEM (eV)
  ---------------------------------------------------
  free  energy   TOTEN  =       -59.30277570 eV
  energy  without entropy=      -59.30277570  energy(sigma->0) =      -59.30277570
 Edisp (eV)   -0.89734
  in kB     -11.30586   -11.30586   -11.30586    -0.00000     0.00000    -0.00000
  external pressure =      -11.31 kB  Pullay stress =        0.00 kB
 VOLUME and BASIS-vectors are now :
 -----------------------------------------------------------------------------
  energy-cutoff  :      600.00
  volume of cell :       75.57
      direct lattice vectors                 reciprocal lattice vectors
     4.227900289  0.000000000  0.000000000     0.236524026  0.000000000  0.000000000
     0.000000000  4.227900289  0.000000000     0.000000000  0.236524026  0.000000000
     0.000000000  0.000000000  4.227900289     0.000000000  0.000000000  0.236524026
  length of vectors
     4.227900289  4.227900289  4.227900289     0.236524026  0.236524026  0.236524026

VASP's OUTCAR for Cu2O, relaxed in r2SCAN+D4
  FREE ENERGIE OF THE ION-ELECTRON SYSTEM (eV)
  ---------------------------------------------------
  free  energy   TOTEN  =       -59.15975622 eV
  energy  without entropy=      -59.15975622  energy(sigma->0) =      -59.15975622
  Edisp (eV):   -0.75144
  in kB     -10.89419   -10.89419   -10.89419     0.00000     0.00000     0.00000
  external pressure =      -10.89 kB  Pullay stress =        0.00 kB
 VOLUME and BASIS-vectors are now :
 -----------------------------------------------------------------------------
  energy-cutoff  :      600.00
  volume of cell :       75.88
      direct lattice vectors                 reciprocal lattice vectors
     4.233533000  0.000000000  0.000000000     0.236209332  0.000000000  0.000000000
     0.000000000  4.233533000  0.000000000     0.000000000  0.236209332  0.000000000
     0.000000000  0.000000000  4.233533000     0.000000000  0.000000000  0.236209332
  length of vectors
     4.233533000  4.233533000  4.233533000     0.236209332  0.236209332  0.236209332

VASP's OUTCAR for Cu2O, relaxed in r2SCAN+rVV10
  FREE ENERGIE OF THE ION-ELECTRON SYSTEM (eV)
  ---------------------------------------------------
  free  energy   TOTEN  =       -56.65848689 eV
  energy  without entropy=      -56.65848689  energy(sigma->0) =      -56.65848689
  in kB     -12.16149   -12.16149   -12.16149     0.00000     0.00000     0.00000
  external pressure =      -12.16 kB  Pullay stress =        0.00 kB
 VOLUME and BASIS-vectors are now :
 -----------------------------------------------------------------------------
  energy-cutoff  :      600.00
  volume of cell :       75.88
      direct lattice vectors                 reciprocal lattice vectors
     4.233533464  0.000000000  0.000000000     0.236209306  0.000000000  0.000000000
     0.000000000  4.233533464  0.000000000     0.000000000  0.236209306  0.000000000
     0.000000000  0.000000000  4.233533464     0.000000000  0.000000000  0.236209306
  length of vectors
     4.233533464  4.233533464  4.233533464     0.236209306  0.236209306  0.236209306

VASP's OUTCAR for K5Na3Ta8O24, relaxed in r2SCAN+D3(BJ)
  FREE ENERGIE OF THE ION-ELECTRON SYSTEM (eV)
  ---------------------------------------------------
  free  energy   TOTEN  =      -727.12947214 eV
  energy  without entropy=     -727.12947214  energy(sigma->0) =     -727.12947214
 Edisp (eV)   -4.36555
  in kB      -2.34596    -0.75739    -0.77558     0.00000     0.00000     0.00000
  external pressure =       -1.29 kB  Pullay stress =        0.00 kB
 VOLUME and BASIS-vectors are now :
 -----------------------------------------------------------------------------
  energy-cutoff  :      600.00
  volume of cell :      498.65
      direct lattice vectors                 reciprocal lattice vectors
     7.924883968  0.000000000  0.000000000     0.126184813  0.000000000  0.000000000
     0.000000000  5.607559587  5.610523012     0.000000000  0.089165348  0.089118251
     0.000000000 -5.607559587  5.610523012     0.000000000 -0.089165348  0.089118251
  length of vectors
     7.924883968  7.932382554  7.932382554     0.126184813  0.126065546  0.126065546

VASP's OUTCAR for K5Na3Ta8O24, relaxed in r2SCAN+D4
  FREE ENERGIE OF THE ION-ELECTRON SYSTEM (eV)
  ---------------------------------------------------
  free  energy   TOTEN  =      -725.08716336 eV
  energy  without entropy=     -725.08716336  energy(sigma->0) =     -725.08716336
  Edisp (eV):   -2.30991
  in kB      -1.02265    -1.16631    -1.88606    -0.05001     0.00053     0.01171
  external pressure =       -1.36 kB  Pullay stress =        0.00 kB
 VOLUME and BASIS-vectors are now :
 -----------------------------------------------------------------------------
  energy-cutoff  :      600.00
  volume of cell :      499.95
      direct lattice vectors                 reciprocal lattice vectors
    -0.000212442  0.000000000  7.934473571    -0.000004832  0.000000000  0.126032306
     5.613216339 -5.612659958  0.000215214     0.089075491 -0.089084321  0.000002385
     5.613216339  5.612659958  0.000215214     0.089075491  0.089084321  0.000002385
  length of vectors
     7.934473574  7.937893267  7.937893267     0.126032306  0.125978011  0.125978011

VASP's OUTCAR for K5Na3Ta8O24, relaxed in r2SCAN+rVV10
  FREE ENERGIE OF THE ION-ELECTRON SYSTEM (eV)
  ---------------------------------------------------
  free  energy   TOTEN  =      -713.18026207 eV
  energy  without entropy=     -713.18026207  energy(sigma->0) =     -713.18026207
  in kB      -1.17169    -1.26790    -1.99013    -0.04786     0.00073    -0.04525
  external pressure =       -1.48 kB  Pullay stress =        0.00 kB
 VOLUME and BASIS-vectors are now :
 -----------------------------------------------------------------------------
  energy-cutoff  :      600.00
  volume of cell :      498.76
      direct lattice vectors                 reciprocal lattice vectors
    -0.002774419 -0.000000000  7.929433886    -0.000046669 -0.000000000  0.126112391
     5.608096655 -5.607995601  0.002075336     0.089156797 -0.089158415  0.000031195
     5.608096655  5.607995601  0.002075336     0.089156797  0.089158415  0.000031195
  length of vectors
     7.929434372  7.930975164  7.930975164     0.126112400  0.126087900  0.126087900

VASP's OUTCAR for Ca5Ta4O15, relaxed in r2SCAN+D3(BJ)
  FREE ENERGIE OF THE ION-ELECTRON SYSTEM (eV)
  ---------------------------------------------------
  free  energy   TOTEN  =      -874.62001412 eV
  energy  without entropy=     -874.62001412  energy(sigma->0) =     -874.62001412
 Edisp (eV)   -5.48255
  in kB      -2.14100    -2.14100    -2.24843    -0.00000    -0.00000     0.00000
  external pressure =       -2.18 kB  Pullay stress =        0.00 kB
 VOLUME and BASIS-vectors are now :
 -----------------------------------------------------------------------------
  energy-cutoff  :      600.00
  volume of cell :      590.14
      direct lattice vectors                 reciprocal lattice vectors
     5.492368804 -0.000000000  0.000000000     0.182070803  0.105118627 -0.000000000
    -2.746184402  4.756530912  0.000000000     0.000000000  0.210237255 -0.000000000
     0.000000000  0.000000000 22.589354435    -0.000000000 -0.000000000  0.044268640
  length of vectors
     5.492368804  5.492368804 22.589354435     0.210237255  0.210237255  0.044268640

VASP's OUTCAR for Ca5Ta4O15, relaxed in r2SCAN+D4
  FREE ENERGIE OF THE ION-ELECTRON SYSTEM (eV)
  ---------------------------------------------------
  free  energy   TOTEN  =      -872.44911656 eV
  energy  without entropy=     -872.44911656  energy(sigma->0) =     -872.44911656
  Edisp (eV):   -3.29497
  in kB      -2.05759    -2.05759    -2.31629     0.00000     0.00000    -0.00000
  external pressure =       -2.14 kB  Pullay stress =        0.00 kB
 VOLUME and BASIS-vectors are now :
 -----------------------------------------------------------------------------
  energy-cutoff  :      600.00
  volume of cell :      592.34
      direct lattice vectors                 reciprocal lattice vectors
     5.496266212 -0.000000000  0.000000000     0.181941697  0.105044088 -0.000000000
    -2.748133106  4.759906166  0.000000000     0.000000000  0.210088175 -0.000000000
     0.000000000  0.000000000 22.641511895    -0.000000000 -0.000000000  0.044166662
  length of vectors
     5.496266212  5.496266212 22.641511895     0.210088175  0.210088175  0.044166662

VASP's OUTCAR for Ca5Ta4O15, relaxed in r2SCAN+rVV10
  FREE ENERGIE OF THE ION-ELECTRON SYSTEM (eV)
  ---------------------------------------------------
  free  energy   TOTEN  =      -858.11513562 eV
  energy  without entropy=     -858.11513562  energy(sigma->0) =     -858.11513562
  in kB      -2.24294    -2.24294    -2.19531     0.00000     0.00000     0.00000
  external pressure =       -2.23 kB  Pullay stress =        0.00 kB
 VOLUME and BASIS-vectors are now :
 -----------------------------------------------------------------------------
  energy-cutoff  :      600.00
  volume of cell :      590.54
      direct lattice vectors                 reciprocal lattice vectors
     5.495576936 -0.000000000  0.000000000     0.181964516  0.105057263 -0.000000000
    -2.747788468  4.759309235  0.000000000     0.000000000  0.210114525 -0.000000000
     0.000000000  0.000000000 22.578400950    -0.000000000 -0.000000000  0.044290116
  length of vectors
     5.495576936  5.495576936 22.578400950     0.210114525  0.210114525  0.044290116

VASP's OUTCAR for K2CaTa2O7, relaxed in r2SCAN+D3(BJ)
  FREE ENERGIE OF THE ION-ELECTRON SYSTEM (eV)
  ---------------------------------------------------
  free  energy   TOTEN  =      -420.95004446 eV
  energy  without entropy=     -420.95004446  energy(sigma->0) =     -420.95004446
 Edisp (eV)   -2.61247
  in kB      -1.65639    -1.73619    -1.79448     0.00000     0.00000     0.00000
  external pressure =       -1.73 kB  Pullay stress =        0.00 kB
 VOLUME and BASIS-vectors are now :
 -----------------------------------------------------------------------------
  energy-cutoff  :      600.00
  volume of cell :      329.77
      direct lattice vectors                 reciprocal lattice vectors
    -0.000000000  5.487673374  0.000000000     0.045966862  0.182226589 -0.000000000
     0.000000000  0.000000000  5.524525819     0.000000000  0.000000000  0.181011010
    10.877401220 -2.743836687 -0.000000000     0.091933724  0.000000000 -0.000000000
  length of vectors
     5.487673374  5.524525819 11.218132512     0.187934782  0.181011010  0.091933724

VASP's OUTCAR for K2CaTa2O7, relaxed in r2SCAN+D4
  FREE ENERGIE OF THE ION-ELECTRON SYSTEM (eV)
  ---------------------------------------------------
  free  energy   TOTEN  =      -419.75361922 eV
  energy  without entropy=     -419.75361922  energy(sigma->0) =     -419.75361922
  Edisp (eV):   -1.40481
  in kB      -1.31202    -1.68034    -1.76761     0.00000     0.00000     0.00000
  external pressure =       -1.59 kB  Pullay stress =        0.00 kB
 VOLUME and BASIS-vectors are now :
 -----------------------------------------------------------------------------
  energy-cutoff  :      600.00
  volume of cell :      331.62
      direct lattice vectors                 reciprocal lattice vectors
    -0.000000000  5.495771698  0.000000000     0.045853657  0.181958068 -0.000000000
     0.000000000  0.000000000  5.533735067     0.000000000  0.000000000  0.180709772
    10.904255572 -2.747885849 -0.000000000     0.091707315  0.000000000 -0.000000000
  length of vectors
     5.495771698  5.533735067 11.245161903     0.187646733  0.180709772  0.091707315

VASP's OUTCAR for K2CaTa2O7, relaxed in r2SCAN+rVV10
  FREE ENERGIE OF THE ION-ELECTRON SYSTEM (eV)
  ---------------------------------------------------
  free  energy   TOTEN  =      -412.62025665 eV
  energy  without entropy=     -412.62025665  energy(sigma->0) =     -412.62025665
  in kB      -1.76982    -1.65925    -1.84594     0.00000     0.00000     0.00000
  external pressure =       -1.76 kB  Pullay stress =        0.00 kB
 VOLUME and BASIS-vectors are now :
 -----------------------------------------------------------------------------
  energy-cutoff  :      600.00
  volume of cell :      329.82
      direct lattice vectors                 reciprocal lattice vectors
     0.000000000  5.487103481  0.000000000     0.045945749  0.182245515 -0.000000000
     0.000000000  0.000000000  5.523478528    -0.000000000  0.000000000  0.181045331
    10.882399472 -2.743551740  0.000000000     0.091891499  0.000000000  0.000000000
  length of vectors
     5.487103481  5.523478528 11.222909356     0.187947971  0.181045331  0.091891499
